# Tests for magnetic moments: GdTc4Pt12

GdTc4Pt12 is treated as an alloy, with no charges.

Our DFT code, spin-polarised r²SCAN+U with U in eV of Gd 4.0 (a trial value), polymorph F2 (state F2-1), seeded moments: free atoms (some lines and columns)
Crystal: 34 atoms, lattice volume = 523.480 Å³
Starting moments: Σ|m| = 14 μB on 2 of 34 sites
SCF iter   1: F=-357965.036773 eV  dr2=5.00e3  M=3.361 μB ∫|m|=4.513 μB
SCF iter   2: F=-361523.662144 eV  dr2=1.35e3  M=0.662 μB ∫|m|=1.289 μB
SCF iter  19: F=-362851.906557 eV  dr2=7.05e0  M=12.967 μB ∫|m|=13.146 μB
SCF iter  36: F=-362862.931792 eV  dr2=4.29e-6  M=14.149 μB ∫|m|=14.873 μB
SCF converged after 36 iterations
Magnetization: 14.1491 μB (301.0745 up, 286.9255 down)
Absolute magnetization: 14.8771 μB (∫|ρ↑−ρ↓|, with the PAW one-centre terms)
E sigma→0 (E₀):  -362862.876748 eV

Our DFT code, spin-polarised r²SCAN+U with U in eV of Gd 4.0 (a trial value), polymorph F2 (state F2-1), seeded moments: nominal charges (some lines and columns)
Crystal: 34 atoms, lattice volume = 523.480 Å³
Starting moments: Σ|m| = 13.3 μB on 2 of 34 sites
SCF iter   1: dr2=5.00e3  M=3.214 μB ∫|m|=4.327 μB
SCF iter   2: dr2=1.35e3  M=0.632 μB ∫|m|=1.244 μB
SCF iter  12: F=-362862.870698 eV  dr2=8.97e-2  M=14.134 μB ∫|m|=14.862 μB
SCF iter  23: F=-362862.931794 eV  dr2=1.18e-7  M=14.147 μB ∫|m|=14.864 μB
SCF converged after 23 iterations
Magnetization: 14.1468 μB (301.0734 up, 286.9266 down)
Absolute magnetization: 14.8682 μB (∫|ρ↑−ρ↓|, with the PAW one-centre terms)
E sigma→0 (E₀):  -362862.876746 eV

Our DFT code, spin-polarised r²SCAN+U with U in eV of Gd 4.0 (a trial value), polymorph F2 (state F2-1), seeded moments: last state (some lines and columns)
Crystal: 34 atoms, lattice volume = 523.480 Å³
Starting moments: Σ|m| = 13.89 μB on 2 of 34 sites
SCF iter   1: dr2=5.00e3  M=3.339 μB ∫|m|=4.485 μB
SCF iter   2: dr2=1.35e3  M=0.662 μB ∫|m|=1.301 μB
SCF iter  11: F=-362862.491770 eV  dr2=1.26e-1  M=14.198 μB ∫|m|=14.949 μB
SCF iter  21: F=-362862.931794 eV  dr2=6.70e-7  M=14.146 μB ∫|m|=14.862 μB
SCF converged after 21 iterations
Magnetization: 14.1462 μB (301.0731 up, 286.9269 down)
Absolute magnetization: 14.8658 μB (∫|ρ↑−ρ↓|, with the PAW one-centre terms)
E sigma→0 (E₀):  -362862.876745 eV

Our DFT code, spin-polarised r²SCAN+U with U in eV of Gd 4.0 (a trial value), polymorph F3 (state F3-1), seeded moments: free atoms (some lines and columns)
Crystal: 34 atoms, lattice volume = 522.824 Å³
Starting moments: Σ|m| = 14 μB on 2 of 34 sites
SCF iter   1: F=-359372.994605 eV  dr2=3.55e3  M=2.788 μB ∫|m|=4.231 μB
SCF iter   2: F=-362515.242216 eV  dr2=3.62e2  M=14.436 μB ∫|m|=15.399 μB
SCF iter  14: F=-362862.166371 eV  dr2=4.89e-1  M=14.090 μB ∫|m|=14.909 μB
SCF iter  26: F=-362862.708898 eV  dr2=2.33e-6  M=14.115 μB ∫|m|=14.925 μB
SCF converged after 26 iterations
Magnetization: 14.1147 μB (301.0573 up, 286.9427 down)
Absolute magnetization: 14.9287 μB (∫|ρ↑−ρ↓|, with the PAW one-centre terms)
E sigma→0 (E₀):  -362862.647077 eV

Our DFT code, spin-polarised r²SCAN+U with U in eV of Gd 4.0 (a trial value), polymorph F3 (state F3-1), seeded moments: nominal charges (some lines and columns)
Crystal: 34 atoms, lattice volume = 522.824 Å³
Starting moments: Σ|m| = 13.3 μB on 2 of 34 sites
SCF iter   1: dr2=3.54e3  M=2.663 μB ∫|m|=4.054 μB
SCF iter   2: dr2=1.37e3  M=0.505 μB ∫|m|=1.311 μB
SCF iter  14: F=-362852.823600 eV  dr2=4.27e0  M=13.490 μB ∫|m|=13.628 μB
SCF iter  27: F=-362862.708824 eV  dr2=2.09e-6  M=14.089 μB ∫|m|=14.858 μB
SCF converged after 27 iterations
Magnetization: 14.0890 μB (301.0445 up, 286.9555 down)
Absolute magnetization: 14.8622 μB (∫|ρ↑−ρ↓|, with the PAW one-centre terms)
E sigma→0 (E₀):  -362862.647037 eV

Our DFT code, spin-polarised r²SCAN+U with U in eV of Gd 4.0 (a trial value), polymorph F3 (state F3-1), seeded moments: last state (some lines and columns)
Crystal: 34 atoms, lattice volume = 522.824 Å³
Starting moments: Σ|m| = 13.89 μB on 2 of 34 sites
SCF iter   1: dr2=3.55e3  M=2.769 μB ∫|m|=4.204 μB
SCF iter   2: dr2=1.37e3  M=0.528 μB ∫|m|=1.369 μB
SCF iter  12: F=-362862.092676 eV  dr2=5.04e-1  M=14.116 μB ∫|m|=15.013 μB
SCF iter  23: F=-362862.708922 eV  dr2=4.00e-7  M=14.121 μB ∫|m|=14.941 μB
SCF converged after 23 iterations
Magnetization: 14.1207 μB (301.0603 up, 286.9397 down)
Absolute magnetization: 14.9452 μB (∫|ρ↑−ρ↓|, with the PAW one-centre terms)
E sigma→0 (E₀):  -362862.647093 eV

Our DFT code, spin-polarised r²SCAN+U with U in eV of Gd 4.41 (matched to HSE06), polymorph S260, seeded moments: free atoms (some lines and columns)
Crystal: 34 atoms, lattice volume = 523.734 Å³
Starting moments: Σ|m| = 14 μB on 2 of 34 sites
SCF iter   1: F=-349809.230703 eV  dr2=1.33e4  M=2.825 μB ∫|m|=3.915 μB
SCF iter   2: F=-361549.832849 eV  dr2=1.34e3  M=0.986 μB ∫|m|=1.395 μB
SCF iter  10: F=-362862.164280 eV  dr2=3.42e-1  M=14.146 μB ∫|m|=14.860 μB
SCF iter  19: F=-362862.561306 eV  dr2=1.34e-5  M=14.114 μB ∫|m|=14.784 μB
SCF converged after 19 iterations
Magnetization: 14.1144 μB (301.0572 up, 286.9428 down)
Absolute magnetization: 14.7880 μB (∫|ρ↑−ρ↓|, with the PAW one-centre terms)
E sigma→0 (E₀):  -362862.496377 eV

Our DFT code, spin-polarised r²SCAN+U with U in eV of Gd 4.41 (matched to HSE06), polymorph S260, seeded moments: nominal charges (some lines and columns)
Crystal: 34 atoms, lattice volume = 523.734 Å³
Starting moments: Σ|m| = 13.3 μB on 2 of 34 sites
SCF iter   1: dr2=1.33e4  M=2.664 μB ∫|m|=3.731 μB
SCF iter   2: dr2=1.34e3  M=0.945 μB ∫|m|=1.342 μB
SCF iter  11: F=-362862.287803 eV  dr2=3.28e-1  M=14.137 μB ∫|m|=14.859 μB
SCF iter  21: F=-362862.561309 eV  dr2=3.57e-7  M=14.115 μB ∫|m|=14.784 μB
SCF converged after 21 iterations
Magnetization: 14.1146 μB (301.0573 up, 286.9427 down)
Absolute magnetization: 14.7880 μB (∫|ρ↑−ρ↓|, with the PAW one-centre terms)
E sigma→0 (E₀):  -362862.496382 eV

Our DFT code, spin-polarised r²SCAN+U with U in eV of Gd 4.41 (matched to HSE06), polymorph S260, seeded moments: last state (some lines and columns)
Crystal: 34 atoms, lattice volume = 523.734 Å³
Starting moments: Σ|m| = 13.9 μB on 2 of 34 sites
SCF iter   1: dr2=1.33e4  M=2.803 μB ∫|m|=3.889 μB
SCF iter   2: dr2=1.34e3  M=0.988 μB ∫|m|=1.403 μB
SCF iter  11: F=-362862.295172 eV  dr2=3.23e-1  M=14.136 μB ∫|m|=14.859 μB
SCF iter  21: F=-362862.561309 eV  dr2=3.70e-7  M=14.115 μB ∫|m|=14.784 μB
SCF converged after 21 iterations
Magnetization: 14.1145 μB (301.0573 up, 286.9427 down)
Absolute magnetization: 14.7879 μB (∫|ρ↑−ρ↓|, with the PAW one-centre terms)
E sigma→0 (E₀):  -362862.496382 eV
